# Excerpts of the magnetic runs: Dy5Al2N3F12 (part 3 of 3)

These runs are our DFT code's, and start from VASP's structure. Unless another functional is named they are based on r²SCAN, with a Hubbard U where the polymorph has one.

The nominal charges in Dy5Al2N3F12 are Dy +3, Al +3, N -3 and F -1.

U by element, polymorph S61. The U used comes from the state before the last search, as the mean over that element's sites, and the last column is how far it moves when recalculated in that search's lowest state
element  U used (eV)  from              change (eV)
Dy       2.76         matched to HSE06  0.03

Occupation-matrix control in r²SCAN+U, polymorph S61, Dy with 9 electrons: 34 of 37 starts converged (its two orbital bases give 37 distinct high-spin fillings), and the lowest 10 are listed.
  
start                                                                above lowest (eV an ion)  gap (eV)  moments (μB)
↑ x3 y3 z3 x(y2-z2) y(z2-x2) z(x2-y2) xyz, ↓ z3 x(y2-z2)             0.0000                    0.50      Dy |m| 4.90 to 4.93
↑ z3 xz2 yz2 z(x2-y2) xyz x(x2-3y2) y(3x2-y2), ↓ xyz y(3x2-y2)       0.0005                    0.49      Dy |m| 4.90 to 4.93
↑ x3 y3 z3 x(y2-z2) y(z2-x2) z(x2-y2) xyz, ↓ y3 xyz                  0.0005                    0.49      Dy |m| 4.90 to 4.93
↑ z3 xz2 yz2 z(x2-y2) xyz x(x2-3y2) y(3x2-y2), ↓ xyz x(x2-3y2)       0.0006                    0.51      Dy |m| 4.90 to 4.93
↑ x3 y3 z3 x(y2-z2) y(z2-x2) z(x2-y2) xyz, ↓ y(z2-x2) z(x2-y2)       0.0010                    0.53      Dy |m| 4.90 to 4.93
↑ z3 xz2 yz2 z(x2-y2) xyz x(x2-3y2) y(3x2-y2), ↓ z(x2-y2) y(3x2-y2)  0.0014                    0.51      Dy |m| 4.90 to 4.93
↑ x3 y3 z3 x(y2-z2) y(z2-x2) z(x2-y2) xyz, ↓ z3 y(z2-x2)             0.0014                    0.49      Dy |m| 4.90 to 4.93
↑ x3 y3 z3 x(y2-z2) y(z2-x2) z(x2-y2) xyz, ↓ x(y2-z2) y(z2-x2)       0.0015                    0.57      Dy |m| 4.90 to 4.93
↑ z3 xz2 yz2 z(x2-y2) xyz x(x2-3y2) y(3x2-y2), ↓ z3 yz2              0.0015                    0.53      Dy |m| 4.90 to 4.93
↑ x3 y3 z3 x(y2-z2) y(z2-x2) z(x2-y2) xyz, ↓ y3 y(z2-x2)             0.0020                    0.51      Dy |m| 4.90 to 4.93

The routes to the ground state at that U, polymorph S61. Each is named for its start, which the run is free to leave. The fillings tried have the nominal charge's count of electrons, or one within an electron of it. Where none of them beat the state that the search began with, an element's lowest filling is that state's
route                          E (eV)         gap (eV)  moments (μB)
lowest of all                  -130169.44816  0.5       Dy |m| 4.90 to 4.93
each element's lowest filling  -130169.44786  0.495     Dy |m| 4.90 to 4.93
Our code's search              -130169.43502  0.525     Dy |m| 4.90 to 4.93
U-ramping                      not converged            none

Unlike fillings after relaxation of the cell and atoms in r²SCAN+U+D4, polymorph S61. The spin orders are calculated on filling 1
state      atoms  volume (Å³ an atom)  space group  E (eV)         gap (eV)  moments (μB)
filling 1  44     14.17                P1           -130172.34595  0.369     Dy |m| 4.90 to 4.93
filling 2  44     14.169               P1           -130172.31283  0.41      Dy |m| 4.90 to 4.93
filling 3  44     14.159               P1           -130165.42631  0.445     Dy |m| 1.00 to 4.93

The same in HSE06+D4, polymorph S61
state      E (eV)         gap (eV)  moments (μB)
filling 1  -130000.55138  2.537     Dy |m| 4.90 to 4.93
filling 2  -130000.53293  2.523     Dy |m| 4.90 to 4.93
filling 3  -130000.54297  2.472     Dy |m| 4.90 to 4.93

The primitive cell to which the supercells and wavevectors below refer, and its spins, polymorph S61
a =   5.3138   0.0098  -0.0464  (Å; length 5.314)
b =   0.2962   7.8839   0.0679  (Å; length 7.890)
c =   0.3798   2.2933  14.9008  (Å; length 15.081)
element  fractional position   moment (μB)
Dy       0.1661 0.9696 0.1047  +4.91
Dy       0.6918 0.0116 0.9251  +4.91
Dy       0.8533 0.8638 0.4032  +4.90
Dy       0.3615 0.0919 0.5816  +4.90
Dy       0.8009 0.4095 0.4270  +4.92
Dy       0.3508 0.6465 0.5781  +4.93
Dy       0.2885 0.6858 0.8179  +4.91
Dy       0.7917 0.5843 0.1749  +4.91
Dy       0.8318 0.3049 0.7079  +4.91
Dy       0.2962 0.2068 0.2993  +4.92

Collinear spin orders in r²SCAN+U, polymorph S61, with the occupation matrices held (which in tests changed such energies by up to about a third): the lowest 14 of 38, each against parallel spins in its own supercell (rows of the matrix on the primitive cell)
supercell    spins                 above parallel (meV a primitive cell)  gap (eV)
100/010/001  udddddduuu            -0.893                                 0.44
101/010/002  uduudddduddudduuuudu  -0.849                                 0.44
101/010/002  ududddududdududuuudu  -0.753                                 0.44
100/010/001  udududduud            -0.749                                 0.44
100/010/001  uddduududu            -0.743                                 0.44
100/010/001  uduuuududd            -0.739                                 0.44
100/010/001  udduduuudu            -0.604                                 0.44
100/010/001  udduduudud            -0.280                                 0.44
101/010/002  duudduuuududduuduudu  -0.166                                 0.44
200/010/001  ddduduudddduddudddud  -0.132                                 0.41
101/010/002  dduudddudduuuduuuduu  -0.131                                 0.44
100/010/001  ududdudddu            -0.129                                 0.44
100/010/001  ududdddduu            -0.109                                 0.44
100/010/001  ududdduddd            -0.053                                 0.44



Our DFT code, HSE06, polymorph S61, the lowest order, run in supercell 101/010/002
Crystal: 88 atoms, lattice volume = 1246.973 Å³
Magnetization: -20.0000 μB (400.0000 up, 420.0000 down)
Absolute magnetization: 100.5401 μB (∫|ρ↑−ρ↓|, with the PAW one-centre terms)
E sigma→0 (E₀):  -259988.192940 eV

Our DFT code, HSE06, polymorph S61, a rival (uduudddduddudduuuudu in 101/010/002), run in supercell 101/010/002
Crystal: 88 atoms, lattice volume = 1246.973 Å³
Magnetization: 0.0000 μB (410.0000 up, 410.0000 down)
Absolute magnetization: 100.5407 μB (∫|ρ↑−ρ↓|, with the PAW one-centre terms)
E sigma→0 (E₀):  -259988.193118 eV


No Monte Carlo for polymorph S61, as the fit doesn't determine the couplings: it misses an order that is left out by over two fifths of the rms energy
range of the orders' energies, a spin, over k_B (K): 2.68

The lowest order after its own relaxation in r²SCAN+U+D4, polymorph S61
state         atoms  volume (Å³ an atom)  space group  E (eV)        gap (eV)  moments (μB)
lowest order  44     14.17                P1           -130172.3469  0.434     Dy |m| 4.90 to 4.93



Our DFT code, the run with spin–orbit coupling, polymorph S61. Fully relativistic potentials give this energy a zero of its own.
  R²SCAN+U gives a shell that isn't half full too little orbital moment, in an f shell by several times, so its orbital and total
  moments here are unreliable
Magnetization: |M| = 15.8346 μB,  M = (+15.8346, +0.0083, -0.0023) μB
E sigma→0 (E₀):  -129962.146397 eV
--- Hubbard shell moments (per corrected site; Tr N in electrons; μ in μ_B) ---
  shell 0 (Dy): Tr N=9.0445  μ_S=(+4.8469, -0.0013, +0.0006)  μ_L=(+0.7841, -0.0168, +0.0050)  μ=(+5.6310, -0.0181, +0.0056)
  shell 1 (Dy): Tr N=9.0406  μ_S=(-4.8516, -0.0011, -0.0001)  μ_L=(-0.7919, -0.0171, -0.0078)  μ=(-5.6435, -0.0182, -0.0079)
  shell 2 (Dy): Tr N=9.0134  μ_S=(-4.8710, -0.0004, +0.0013)  μ_L=(-0.7929, -0.0133, +0.0268)  μ=(-5.6639, -0.0136, +0.0282)
  shell 3 (Dy): Tr N=9.0183  μ_S=(+4.8681, -0.0003, -0.0027)  μ_L=(+0.7830, +0.0012, -0.0456)  μ=(+5.6511, +0.0009, -0.0483)
  shell 4 (Dy): Tr N=9.0177  μ_S=(+4.8680, -0.0019, -0.0033)  μ_L=(+0.6702, -0.0319, -0.0568)  μ=(+5.5381, -0.0337, -0.0601)
  (the other shells' lines are left out)

Our DFT code, high-frequency dielectric tensor by linear response in HSE06, polymorph S61, and the hybrid's share of exact exchange
  2.854    0.030    0.004
  0.031    2.855   -0.002
  0.004   -0.001    2.693
3 / trace = 3 / 8.402 = 0.357
Our DFT code warned that the k-mesh looks too coarse for this response.

On the structure relaxed in r2SCAN+EpsX+D4, polymorph S61 (44 atoms, P1, 13.978 Å³ an atom). The gaps are between the points of a coarse k-mesh, and so are upper limits
method and order                E (eV)         gap (eV)  net moment (μB)  moments (μB)
r2SCAN+EpsX+D4, lowest order    -130115.58518  5.593     -10.0            Dy |m| 4.93 to 4.95
r2SCAN+EpsX+D4, parallel spins  -130115.57236  5.492     50.0             Dy |m| 4.93 to 4.95
HSE06+D4, lowest order          -130000.5144   2.646     -20.0            Dy |m| 4.90 to 4.93
runs in which some moments turned over or changed size, to under a third, and which so ended in another state than they started in: the third row


Starting structure, polymorph S7, as r²SCAN+rVV10 relaxed it
atoms  volume (Å³ an atom)
22     13.330

Our DFT code, linear response in r²SCAN+U, polymorph S7, in a first state, with U in = Dy 4.0 eV, cell repeated 2×1×1
Crystal: 44 atoms, lattice volume = 586.516 Å³
The response gave no U.

Mean energy of the shell's filled levels (eV), polymorph S7, and the U at which r²SCAN+U meets HSE06: U in + (HSE06 − at U in) / (at U in + 1 − at U in)
element  measured from                      HSE06  at U in  at U in + 1  U (eV)
Dy       the mean of the filled F p levels  0.777  0.087    -0.484       2.79

Our DFT code, linear response in r²SCAN+U, polymorph S7, in the lowest state of the search below, with U in = Dy 2.79 eV, cell repeated 2×1×1
Crystal: 44 atoms, lattice volume = 586.516 Å³
Dy (atom 17 and its equivalents): n₀ = 9.0361, χ₀ = -0.0290 eV⁻¹, χ = -0.0277 eV⁻¹, U = 1.528 eV
Dy (atom 18 and its equivalents): n₀ = 9.0299, χ₀ = -0.0288 eV⁻¹, χ = -0.0278 eV⁻¹, U = 1.355 eV
Dy (atom 19 and its equivalents): n₀ = 9.0145, χ₀ = -0.0168 eV⁻¹, χ = -0.0165 eV⁻¹, U = 0.886 eV
Dy (atom 20 and its equivalents): n₀ = 9.0424, χ₀ = -0.0332 eV⁻¹, χ = -0.0314 eV⁻¹, U = 1.661 eV
Dy (atom 21 and its equivalents): n₀ = 9.0365, χ₀ = -0.0324 eV⁻¹, χ = -0.0308 eV⁻¹, U = 1.658 eV

Mean energy of the shell's filled levels (eV), polymorph S7, and the U at which r²SCAN+U meets HSE06: U in + (HSE06 − at U in) / (at U in + 1 − at U in)
element  measured from                      HSE06  at U in  at U in + 1  U (eV)
Dy       the mean of the filled F p levels  0.779  0.805    0.215        2.83

U by element, polymorph S7. The U used comes from the state before the last search, as the mean over that element's sites, and the last column is how far it moves when recalculated in that search's lowest state
element  U used (eV)  from              change (eV)
Dy       2.79         matched to HSE06  0.04

Occupation-matrix control in r²SCAN+U, polymorph S7, Dy with 9 electrons: 37 of 37 starts converged (its two orbital bases give 37 distinct high-spin fillings), and the lowest 10 are listed.
  
start                                                           above lowest (eV an ion)  gap (eV)  moments (μB)
↑ z3 xz2 yz2 z(x2-y2) xyz x(x2-3y2) y(3x2-y2), ↓ xyz y(3x2-y2)  0.0000                    1.94      Dy |m| 4.90 to 4.92
↑ z3 xz2 yz2 z(x2-y2) xyz x(x2-3y2) y(3x2-y2), ↓ yz2 xyz        0.0001                    1.94      Dy |m| 4.90 to 4.92
↑ z3 xz2 yz2 z(x2-y2) xyz x(x2-3y2) y(3x2-y2), ↓ yz2 x(x2-3y2)  0.0006                    1.91      Dy |m| 4.90 to 4.92
↑ x3 y3 z3 x(y2-z2) y(z2-x2) z(x2-y2) xyz, ↓ x3 y(z2-x2)        0.0006                    1.91      Dy |m| 4.90 to 4.92
↑ z3 xz2 yz2 z(x2-y2) xyz x(x2-3y2) y(3x2-y2), ↓ z3 xz2         0.0006                    1.91      Dy |m| 4.90 to 4.92
↑ z3 xz2 yz2 z(x2-y2) xyz x(x2-3y2) y(3x2-y2), ↓ xz2 xyz        0.0006                    1.91      Dy |m| 4.90 to 4.92
↑ z3 xz2 yz2 z(x2-y2) xyz x(x2-3y2) y(3x2-y2), ↓ xyz x(x2-3y2)  0.0006                    1.91      Dy |m| 4.90 to 4.92
↑ x3 y3 z3 x(y2-z2) y(z2-x2) z(x2-y2) xyz, ↓ x3 xyz             0.0006                    1.91      Dy |m| 4.90 to 4.92
↑ x3 y3 z3 x(y2-z2) y(z2-x2) z(x2-y2) xyz, ↓ y3 xyz             0.0006                    1.91      Dy |m| 4.90 to 4.92
↑ x3 y3 z3 x(y2-z2) y(z2-x2) z(x2-y2) xyz, ↓ z3 y(z2-x2)        0.0008                    1.94      Dy |m| 4.90 to 4.92

The routes to the ground state at that U, polymorph S7. Each is named for its start, which the run is free to leave. The fillings tried have the nominal charge's count of electrons, or one within an electron of it. Where none of them beat the state that the search began with, an element's lowest filling is that state's
route                          E (eV)         gap (eV)  moments (μB)
lowest of all                  -65084.85296   1.937     Dy +4.90,+4.91,+4.92,+4.91,+4.91
each element's lowest filling  -65084.85295   1.938     Dy +4.90,+4.91,+4.92,+4.91,+4.91
Our code's search              -65080.7774    1.194     Dy -2.96,+1.01,+4.92,+4.91,+4.91
U-ramping                      not converged            none

Unlike fillings after relaxation of the cell and atoms in r²SCAN+U+D4, polymorph S7. The spin orders are calculated on filling 1
state      atoms  volume (Å³ an atom)  space group  E (eV)        gap (eV)  moments (μB)
filling 1  22     13.597               P1           -65086.3508   1.835     Dy +4.90,+4.91,+4.92,+4.91,+4.92
filling 2  22     13.595               P1           -65086.33358  1.791     Dy +4.90,+4.92,+4.92,+4.91,+4.92

The same in HSE06+D4, polymorph S7
state      E (eV)        gap (eV)  moments (μB)
filling 1  -65000.31639  3.973     Dy +4.91,+4.92,+4.92,+4.92,+4.92
filling 2  -65000.30758  3.95      Dy +4.91,+4.92,+4.92,+4.92,+4.93

The primitive cell to which the supercells and wavevectors below refer, and its spins, polymorph S7
a =   5.2417  -0.0277   0.0054  (Å; length 5.242)
b =   0.5944   6.6009   0.0040  (Å; length 6.628)
c =   0.4662   0.6457   8.6425  (Å; length 8.679)
element  fractional position   moment (μB)
Dy       0.6671 0.1933 0.0155  +4.90
Dy       0.7046 0.8429 0.3984  +4.92
Dy       0.1815 0.3012 0.3406  +4.92
Dy       0.2895 0.0227 0.7178  +4.91
Dy       0.2776 0.7416 0.0640  +4.92

Collinear spin orders in r²SCAN+U, polymorph S7, with the occupation matrices held (which in tests changed such energies by up to about a third): the lowest 14 of 52, each against parallel spins in its own supercell (rows of the matrix on the primitive cell)
supercell    spins       above parallel (meV a primitive cell)  gap (eV)
100/010/001  uuudu       -2.042                                 1.80
110/020/001  uuduuddudd  -2.040                                 1.83
101/010/002  uuddddduuu  -2.029                                 1.83
100/010/002  uuuddddduu  -1.961                                 1.82
100/010/001  uduud       -1.940                                 1.82
110/020/001  uduuududdd  -1.902                                 1.83
100/010/001  uuddu       -1.901                                 1.80
100/020/001  ududdduduu  -1.894                                 1.81
110/020/001  uuduuududd  -1.889                                 1.82
200/010/001  uuududddud  -1.860                                 1.82
101/010/002  uduuududdd  -1.796                                 1.83
100/011/002  uududddudu  -1.733                                 1.81
110/020/001  ududdduduu  -1.726                                 1.83
100/011/002  uuddudduud  -1.712                                 1.82


Heisenberg fit, E = −Σ J s·s′ over pairs of unit spins within 7.0 Å, polymorph S7: 52 orders, rms energy 1.262 meV, rms miss of an order that is left out 0.315 meV
pair   distance (Å)  pairs a cell  J (meV)         error (meV)
Dy–Dy  3.41–3.41     1             -0.706          0.044
Dy–Dy  3.64–3.68     4             -0.062          0.018
Dy–Dy  3.75–3.77     2             -0.063          0.030
Dy–Dy  3.89–3.94     3             0.032           0.023
Dy–Dy  4.06–4.15     4             0.012           0.020
Dy–Dy  4.19–4.25     3             0.015           0.024
Dy–Dy  4.54–4.55     2             0.025           0.029
Dy–Dy  4.77–4.77     1             -0.026          0.040
Dy–Dy  5.10–5.10     1             -0.018          0.038
Dy–Dy  5.24–5.24     5             -0.001          0.009
Dy–Dy  5.67–5.67     1             not determined
Dy–Dy  5.83–5.90     4             -0.004          0.018
Dy–Dy  5.99–6.09     3             0.004           0.017
Dy–Dy  6.10–6.12     2             not determined
Dy–Dy  6.20–6.30     2             not determined
Dy–Dy  6.33–6.40     5             -0.007          0.013
Dy–Dy  6.48–6.58     3             not determined
Dy–Dy  6.60–6.68     9             0.003           0.007
Dy–Dy  6.76–6.76     1             not determined
Dy–Dy  6.87–6.96     6             not determined
Dy–Dy  6.99–6.99     1             not determined

Our DFT code, HSE06, polymorph S7, the lowest order, run in supercell 101/010/002
Crystal: 44 atoms, lattice volume = 598.287 Å³
Magnetization: 30.0000 μB (220.0000 up, 190.0000 down)
Absolute magnetization: 50.2559 μB (∫|ρ↑−ρ↓|, with the PAW one-centre terms)
E sigma→0 (E₀):  -129993.991731 eV

Our DFT code, HSE06, polymorph S7, a rival (uuddddduuu in 101/010/002), run in supercell 101/010/002
Crystal: 44 atoms, lattice volume = 598.287 Å³
Magnetization: 0.0000 μB (205.0000 up, 205.0000 down)
Absolute magnetization: 50.2555 μB (∫|ρ↑−ρ↓|, with the PAW one-centre terms)
E sigma→0 (E₀):  -129993.991942 eV

That rival above the lowest order, polymorph S7. It is the closest among the orders that fit one supercell with the lowest, kept their moments before the hybrid and differ from it in the fitted pairs' alignments. The hybrid's difference is rounded to a hundredth of a meV
functional  meV a primitive cell
r²SCAN+U    0.013
HSE06       -0.110
other orders that lie below that rival in r²SCAN+U and weren't run in HSE06: 1, the nearest within 0.002 meV of the lowest



The lowest order after its own relaxation in r²SCAN+U+D4, polymorph S7
state         atoms  volume (Å³ an atom)  space group  E (eV)        gap (eV)  moments (μB)
lowest order  22     13.597               P1           -65086.35287  1.827     Dy +4.90,+4.91,+4.92,-4.91,+4.92



Our DFT code, the run with spin–orbit coupling, polymorph S7. Fully relativistic potentials give this energy a zero of its own.
  R²SCAN+U gives a shell that isn't half full too little orbital moment, in an f shell by several times, so its orbital and total
  moments here are unreliable
Magnetization: |M| = 24.7708 μB,  M = (+24.7708, +0.0064, +0.0037) μB
E sigma→0 (E₀):  -64982.360483 eV
--- Hubbard shell moments (per corrected site; Tr N in electrons; μ in μ_B) ---
  shell 0 (Dy): Tr N=9.0353  μ_S=(+4.8550, +0.0017, +0.0024)  μ_L=(+0.7735, +0.0196, +0.0418)  μ=(+5.6286, +0.0213, +0.0442)
  shell 1 (Dy): Tr N=9.0291  μ_S=(+4.8593, +0.0003, -0.0002)  μ_L=(+0.7816, +0.0005, +0.0032)  μ=(+5.6410, +0.0008, +0.0031)
  shell 2 (Dy): Tr N=9.0140  μ_S=(+4.8716, +0.0005, -0.0012)  μ_L=(+0.7986, +0.0092, -0.0306)  μ=(+5.6702, +0.0097, -0.0318)
  shell 3 (Dy): Tr N=9.0417  μ_S=(+4.8528, +0.0018, -0.0001)  μ_L=(+0.7981, +0.0333, -0.0022)  μ=(+5.6510, +0.0351, -0.0022)
  shell 4 (Dy): Tr N=9.0352  μ_S=(+4.8560, +0.0020, +0.0019)  μ_L=(+0.7813, +0.0304, +0.0324)  μ=(+5.6372, +0.0323, +0.0343)

Our DFT code, high-frequency dielectric tensor by linear response in HSE06, polymorph S7, and the hybrid's share of exact exchange
  2.845    0.046   -0.004
  0.046    2.780    0.002
 -0.005    0.003    2.979
3 / trace = 3 / 8.605 = 0.349
Our DFT code warned that the k-mesh looks too coarse for this response.

On the structure relaxed in r2SCAN+EpsX+D4, polymorph S7 (22 atoms, P1, 13.424 Å³ an atom). The gaps are between the points of a coarse k-mesh, and so are upper limits
method and order                E (eV)        gap (eV)  net moment (μB)  moments (μB)
r2SCAN+EpsX+D4, lowest order    -65058.57616  6.809     15.0             Dy +4.93,+4.95,+4.94,-4.95,+4.95
r2SCAN+EpsX+D4, parallel spins  -65058.57538  6.759     25.0             Dy +4.93,+4.95,+4.94,+4.95,+4.95
HSE06+D4, lowest order          -65000.29388  4.055     15.0             Dy +4.90,+4.92,+4.92,-4.91,+4.92


Starting structure, polymorph S8, as r²SCAN+rVV10 relaxed it
atoms  volume (Å³ an atom)
44     13.090

Our DFT code, linear response in r²SCAN+U, polymorph S8, in a first state, with U in = Dy 4.0 eV, cell repeated 2×1×1
Crystal: 88 atoms, lattice volume = 1151.914 Å³
Dy (atom 34 and its equivalents): n₀ = 9.0195, χ₀ = -0.0232 eV⁻¹, χ = -0.0227 eV⁻¹, U = 0.843 eV
Dy (atom 35 and its equivalents): n₀ = 9.0202, χ₀ = -0.0243 eV⁻¹, χ = -0.0238 eV⁻¹, U = 0.933 eV
Dy (atom 36 and its equivalents): n₀ = 9.0111, χ₀ = -0.0144 eV⁻¹, χ = -0.0142 eV⁻¹, U = 0.978 eV
Dy (atom 37 and its equivalents): n₀ = 9.0153, χ₀ = -0.0138 eV⁻¹, χ = -0.0137 eV⁻¹, U = 0.915 eV
Dy (atom 38 and its equivalents): n₀ = 9.0123, χ₀ = -0.0135 eV⁻¹, χ = -0.0133 eV⁻¹, U = 1.021 eV
Dy (atom 39 and its equivalents): n₀ = 9.0068, χ₀ = -0.0133 eV⁻¹, χ = -0.0131 eV⁻¹, U = 1.128 eV
Dy (atom 40 and its equivalents): n₀ = 9.0238, χ₀ = -0.0214 eV⁻¹, χ = -0.0210 eV⁻¹, U = 0.773 eV
Dy (atom 41 and its equivalents): n₀ = 9.0233, χ₀ = -0.0219 eV⁻¹, χ = -0.0216 eV⁻¹, U = 0.815 eV
(the other sites' lines are left out, though they count in each element's mean)

Mean energy of the shell's filled levels (eV), polymorph S8, and the U at which r²SCAN+U meets HSE06: U in + (HSE06 − at U in) / (at U in + 1 − at U in)
element  measured from                      HSE06  at U in  at U in + 1  U (eV)
Dy       the mean of the filled F p levels  0.492  -0.201   -0.763       2.77

Our DFT code, linear response in r²SCAN+U, polymorph S8, in the lowest state of the search below, with U in = Dy 2.77 eV, cell repeated 2×1×1
Crystal: 88 atoms, lattice volume = 1151.914 Å³
Dy (atom 34 and its equivalents): n₀ = 9.0319, χ₀ = -0.0318 eV⁻¹, χ = -0.0303 eV⁻¹, U = 1.475 eV
Dy (atom 35 and its equivalents): n₀ = 9.0332, χ₀ = -0.0335 eV⁻¹, χ = -0.0318 eV⁻¹, U = 1.586 eV
Dy (atom 36 and its equivalents): n₀ = 9.0172, χ₀ = -0.0173 eV⁻¹, χ = -0.0171 eV⁻¹, U = 0.907 eV
Dy (atom 37 and its equivalents): n₀ = 9.0209, χ₀ = -0.0168 eV⁻¹, χ = -0.0165 eV⁻¹, U = 0.871 eV
Dy (atom 38 and its equivalents): n₀ = 9.0180, χ₀ = -0.0161 eV⁻¹, χ = -0.0158 eV⁻¹, U = 0.868 eV
Dy (atom 39 and its equivalents): n₀ = 9.0141, χ₀ = -0.0164 eV⁻¹, χ = -0.0161 eV⁻¹, U = 0.897 eV
Dy (atom 40 and its equivalents): n₀ = 9.0352, χ₀ = -0.0285 eV⁻¹, χ = -0.0275 eV⁻¹, U = 1.345 eV
Dy (atom 41 and its equivalents): n₀ = 9.0348, χ₀ = -0.0293 eV⁻¹, χ = -0.0281 eV⁻¹, U = 1.383 eV
(the other sites' lines are left out, though they count in each element's mean)

Mean energy of the shell's filled levels (eV), polymorph S8, and the U at which r²SCAN+U meets HSE06: U in + (HSE06 − at U in) / (at U in + 1 − at U in)
element  measured from                      HSE06  at U in  at U in + 1  U (eV)
Dy       the mean of the filled F p levels  0.491  0.507    -0.028       2.8

U by element, polymorph S8. The U used comes from the state before the last search, as the mean over that element's sites, and the last column is how far it moves when recalculated in that search's lowest state
element  U used (eV)  from              change (eV)
Dy       2.77         matched to HSE06  0.03

Occupation-matrix control in r²SCAN+U, polymorph S8, Dy with 9 electrons: 37 of 37 starts converged (its two orbital bases give 37 distinct high-spin fillings), and the lowest 10 are listed.
  
start                                                           above lowest (eV an ion)  gap (eV)  moments (μB)
↑ x3 y3 z3 x(y2-z2) y(z2-x2) z(x2-y2) xyz, ↓ x3 z3              0.0000                    1.51      Dy |m| 4.90 to 4.94
↑ x3 y3 z3 x(y2-z2) y(z2-x2) z(x2-y2) xyz, ↓ z3 xyz             0.0008                    1.50      Dy |m| 4.90 to 4.94
↑ x3 y3 z3 x(y2-z2) y(z2-x2) z(x2-y2) xyz, ↓ y(z2-x2) z(x2-y2)  0.0013                    1.47      Dy |m| 4.90 to 4.94
↑ x3 y3 z3 x(y2-z2) y(z2-x2) z(x2-y2) xyz, ↓ y3 z3              0.0019                    1.50      Dy |m| 4.90 to 4.94
↑ x3 y3 z3 x(y2-z2) y(z2-x2) z(x2-y2) xyz, ↓ x(y2-z2) z(x2-y2)  0.0022                    1.50      Dy |m| 4.90 to 4.94
↑ x3 y3 z3 x(y2-z2) y(z2-x2) z(x2-y2) xyz, ↓ x3 z(x2-y2)        0.0023                    1.51      Dy |m| 4.90 to 4.94
↑ x3 y3 z3 x(y2-z2) y(z2-x2) z(x2-y2) xyz, ↓ x(y2-z2) xyz       0.0024                    1.48      Dy |m| 4.90 to 4.94
↑ z3 xz2 yz2 z(x2-y2) xyz x(x2-3y2) y(3x2-y2), ↓ xz2 yz2        0.0025                    1.49      Dy |m| 4.90 to 4.94
↑ x3 y3 z3 x(y2-z2) y(z2-x2) z(x2-y2) xyz, ↓ x3 y(z2-x2)        0.0025                    1.49      Dy |m| 4.90 to 4.94
↑ z3 xz2 yz2 z(x2-y2) xyz x(x2-3y2) y(3x2-y2), ↓ xz2 xyz        0.0028                    1.44      Dy |m| 4.90 to 4.94

The routes to the ground state at that U, polymorph S8. Each is named for its start, which the run is free to leave. The fillings tried have the nominal charge's count of electrons, or one within an electron of it. Where none of them beat the state that the search began with, an element's lowest filling is that state's
route                          E (eV)         gap (eV)  moments (μB)
lowest of all                  -130169.70105  1.506     Dy |m| 4.90 to 4.94
each element's lowest filling  -130169.70063  1.504     Dy |m| 4.90 to 4.94
Our code's search              not converged            none
U-ramping                      not converged            none

Unlike fillings after relaxation of the cell and atoms in r²SCAN+U+D4, polymorph S8. The spin orders are calculated on filling 1
state      atoms  volume (Å³ an atom)  space group  E (eV)         gap (eV)  moments (μB)
filling 1  44     13.352               P1           -130172.75795  1.421     Dy |m| 4.90 to 4.94
filling 2  44     13.35                P1           -130172.72772  1.385     Dy |m| 4.90 to 4.94
filling 3  44     13.341               P1           -130165.82613  0.768     Dy |m| 0.99 to 4.93

The same in HSE06+D4, polymorph S8
state      E (eV)         gap (eV)  moments (μB)
filling 1  -130000.67362  3.676     Dy |m| 4.90 to 4.94
filling 2  -130000.61832  3.555     Dy |m| 4.90 to 4.94
filling 3  -130000.65234  3.595     Dy |m| 4.90 to 4.94

The primitive cell to which the supercells and wavevectors below refer, and its spins, polymorph S8
a =   5.5634   0.0009   0.0001  (Å; length 5.563)
b =   0.8659   7.8038  -0.0080  (Å; length 7.852)
c =   0.4113   2.0765  13.5294  (Å; length 13.694)
element  fractional position   moment (μB)
Dy       0.0292 0.0219 0.1253  +4.94
Dy       0.5394 0.0856 0.9051  +4.93
Dy       0.9047 0.9379 0.4186  +4.90
Dy       0.4365 0.7004 0.5757  +4.92
Dy       0.9128 0.4446 0.4698  +4.92
Dy       0.4378 0.1494 0.6013  +4.93
Dy       0.3014 0.7040 0.8393  +4.92
Dy       0.8036 0.6027 0.1989  +4.93
Dy       0.8714 0.4424 0.7584  +4.93
Dy       0.3645 0.2991 0.2787  +4.93







No Monte Carlo for polymorph S8, as the fit doesn't determine the couplings: it misses an order that is left out by over two fifths of the rms energy
range of the orders' energies, a spin, over k_B (K): 1.69

The lowest order after its own relaxation in r²SCAN+U+D4, polymorph S8
state         atoms  volume (Å³ an atom)  space group  E (eV)         gap (eV)  moments (μB)
lowest order  44     13.352               P1           -130172.75893  1.466     Dy |m| 4.90 to 4.94



Our DFT code, the run with spin–orbit coupling, polymorph S8. Fully relativistic potentials give this energy a zero of its own.
  R²SCAN+U gives a shell that isn't half full too little orbital moment, in an f shell by several times, so its orbital and total
  moments here are unreliable
Magnetization: |M| = 0.0027 μB,  M = (+0.0008, +0.0022, +0.0013) μB
E sigma→0 (E₀):  -129964.696529 eV
--- Hubbard shell moments (per corrected site; Tr N in electrons; μ in μ_B) ---
  shell 0 (Dy): Tr N=9.0312  μ_S=(+4.8599, +0.0003, +0.0002)  μ_L=(+0.8001, +0.0026, +0.0023)  μ=(+5.6600, +0.0029, +0.0025)
  shell 1 (Dy): Tr N=9.0329  μ_S=(-4.8578, -0.0001, +0.0006)  μ_L=(-0.8051, +0.0005, +0.0051)  μ=(-5.6629, +0.0003, +0.0057)
  shell 2 (Dy): Tr N=9.0164  μ_S=(-4.8685, -0.0004, +0.0015)  μ_L=(-0.7914, -0.0144, +0.0259)  μ=(-5.6599, -0.0148, +0.0274)
  shell 3 (Dy): Tr N=9.0187  μ_S=(-4.8700, +0.0007, -0.0001)  μ_L=(-0.8005, +0.0123, -0.0034)  μ=(-5.6705, +0.0130, -0.0034)
  shell 4 (Dy): Tr N=9.0156  μ_S=(+4.8724, -0.0005, +0.0001)  μ_L=(+0.7916, -0.0069, +0.0033)  μ=(+5.6640, -0.0074, +0.0034)
  (the other shells' lines are left out)

Our DFT code, high-frequency dielectric tensor by linear response in HSE06, polymorph S8, and the hybrid's share of exact exchange
  2.957    0.078   -0.006
  0.076    2.977   -0.012
 -0.006   -0.010    2.850
3 / trace = 3 / 8.784 = 0.342
Our DFT code warned that the k-mesh looks too coarse for this response.

On the structure relaxed in r2SCAN+EpsX+D4, polymorph S8 (44 atoms, P1, 13.175 Å³ an atom). The gaps are between the points of a coarse k-mesh, and so are upper limits
method and order                E (eV)         gap (eV)  net moment (μB)  moments (μB)
r2SCAN+EpsX+D4, lowest order    -130118.36187  6.711     0.0              Dy |m| 4.93 to 4.97
r2SCAN+EpsX+D4, parallel spins  -130114.14131  4.91      46.0             Dy |m| 2.96 to 4.97
HSE06+D4, lowest order          -130000.60669  3.759     0.0              Dy |m| 4.90 to 4.94
runs in which an ion fell to a lower spin than it had in that relaxation, so that their energies don't compare spin orders: the second row

